# Searches of neighbouring compositions: Lu9Nb2Tl

DFT here is VASP in r²SCAN+rVV10. “The potential” is a learned interatomic potential.

Lu7Tl, as DFT relaxed it:
Cmcm; a 3.545, b 12.375, c 20.436, α 90.0, β 90.0, γ 90.0
Lu 8f 0.500 0.014 0.113
Lu 8f 0.500 0.251 0.641
Lu 8f 0.500 0.361 0.010
Lu 4c 0.500 0.416 0.250
Tl 4c 0.500 0.135 0.250
Lu has 12 or 13 neighbours at 3.17–3.54 Å; Tl has 9 neighbours at 3.17–3.48 Å.

The relaxation of Lu7Tl on the coarser k-mesh, printed by the script:
step   energy/eV  volume/Å³  force/(eV/Å)  pressure/GPa  cycles
   1  -629.29693    449.102        0.0754        -0.138      14
   2  -629.26903    440.179        0.0861         0.902      21
   3  -629.32096    448.699        0.0269         -0.07      20
   4  -629.32285    449.372        0.0074        -0.221      21
   5  -629.32347    448.775        0.0111        -0.297      24
   6  -629.23379    436.429        0.1558         1.435      21
   7   -629.3235    447.819        0.0077        -0.029      21
   8  -629.32355    448.212        0.0041          -0.1      23

VASP's OSZICAR for Lu7Tl, on the final 10×6×2 k-mesh:
       N       E                     dE             d eps       ncg     rms          rms(c)
DAV:   1    -0.629585450365E+03   -0.62959E+03   -0.64388E+00 38488   0.156E+01    0.224E+00
DAV:   2    -0.629592117788E+03   -0.66674E-02   -0.33302E+00 40000   0.866E+00    0.215E+00
DAV:   3    -0.629317109014E+03    0.27501E+00   -0.81682E-01 40368   0.982E+00    0.925E-01
DAV:   4    -0.629360830343E+03   -0.43721E-01   -0.28546E-01 36592   0.238E+00    0.672E-01
DAV:   5    -0.629370899925E+03   -0.10070E-01   -0.58548E-02 35088   0.129E+00    0.494E-01
DAV:   6    -0.629379137563E+03   -0.82376E-02   -0.11901E-02 37368   0.328E+00    0.178E-01
DAV:   7    -0.629380955103E+03   -0.18175E-02   -0.11626E-02 36968   0.757E-01    0.905E-02
DAV:   8    -0.629381314861E+03   -0.35976E-03   -0.51194E-03 42432   0.317E-01    0.477E-02
DAV:   9    -0.629381605180E+03   -0.29032E-03   -0.17517E-03 34904   0.180E-01    0.350E-02
DAV:  10    -0.629381792379E+03   -0.18720E-03   -0.69302E-04 29608   0.237E-01    0.220E-02
DAV:  11    -0.629381839139E+03   -0.46760E-04   -0.10941E-04 29448   0.142E-01    0.104E-02
DAV:  12    -0.629381775891E+03    0.63249E-04   -0.57032E-05 23000   0.659E-02    0.373E-03
DAV:  13    -0.629381803778E+03   -0.27887E-04   -0.20250E-05 20560   0.341E-02    0.326E-03
DAV:  14    -0.629381817585E+03   -0.13807E-04   -0.26169E-05 19216   0.286E-02    0.162E-03
DAV:  15    -0.629381820472E+03   -0.28873E-05   -0.48231E-06 16128   0.118E-02
   1 F= -.62938182E+03 E0= -.62933410E+03  d E =-.954419E-01

Lu17Tl, as DFT relaxed it:
C2/m; a 47.092, b 3.500, c 12.392, α 90.0, β 91.2, γ 90.0
Lu 4i 0.019 0.000 0.846
Lu 4i 0.477 0.000 0.661
Lu 4i 0.032 0.000 0.573
Lu 4i 0.077 0.500 0.727
Lu 4i 0.087 0.500 0.454
Lu 4i 0.133 0.000 0.612
Lu 4i 0.358 0.500 0.659
Lu 4i 0.311 0.000 0.501
Lu 4i 0.424 0.500 0.780
Lu 4i 0.198 0.000 0.729
Lu 4i 0.245 0.000 0.384
Lu 4i 0.301 0.000 0.771
Lu 4i 0.086 0.000 0.952
Lu 4i 0.133 0.500 0.110
Lu 4i 0.358 0.000 0.157
Lu 4i 0.311 0.500 0.001
Lu 4i 0.245 0.500 0.884
Tl 4i 0.034 0.500 0.067
Lu has 12 neighbours at 3.21–3.59 Å; Tl has 9 neighbours at 3.21–3.43 Å.

The relaxation of Lu17Tl on the coarser k-mesh, printed by the script:
step    energy/eV  volume/Å³  force/(eV/Å)  pressure/GPa  cycles
   1  -1374.84064   1026.789        0.0838        -0.915      36
   2  -1374.82166    1006.39        0.1026         1.207      22
   3  -1374.86868   1018.044        0.0287          0.38      20
   4  -1374.87127   1020.947        0.0177        -0.029      27

VASP's OSZICAR for Lu17Tl, on the final 10×3×2 k-mesh:
       N       E                     dE             d eps       ncg     rms          rms(c)
DAV:   1    -0.146438305632E+04   -0.14644E+04   -0.93832E+01 47754   0.131E+02    0.256E+01
DAV:   2    -0.373622296474E+04   -0.22718E+04   -0.15932E+04 42093   0.237E+02    0.364E+02
DAV:   3    -0.150643180085E+04    0.22298E+04   -0.93393E+03 48801   0.260E+02    0.985E+01
DAV:   4    -0.134040905299E+04    0.16602E+03   -0.19948E+03 40518   0.144E+02    0.418E+01
DAV:   5    -0.133224661005E+04    0.81624E+01   -0.93927E+02 38196   0.596E+01    0.143E+01
DAV:   6    -0.136587894873E+04   -0.33632E+02   -0.33169E+02 42984   0.329E+01    0.900E+00
DAV:   7    -0.137413725673E+04   -0.82583E+01   -0.90119E+01 42552   0.174E+01    0.877E+00
DAV:   8    -0.137513213259E+04   -0.99488E+00   -0.15405E+01 47241   0.108E+01    0.833E+00
DAV:   9    -0.137553371842E+04   -0.40159E+00   -0.29047E+00 43236   0.716E+00    0.767E+00
DAV:  10    -0.137561746122E+04   -0.83743E-01   -0.88263E-01 42399   0.262E+00    0.762E+00
DAV:  11    -0.137563929469E+04   -0.21833E-01   -0.21762E-01 50049   0.103E+00    0.760E+00
DAV:  12    -0.137566840961E+04   -0.29115E-01   -0.22501E-02 39672   0.233E+00    0.734E+00
DAV:  13    -0.137576011867E+04   -0.91709E-01   -0.17578E-01 36198   0.550E+00    0.583E+00
DAV:  14    -0.137633415673E+04   -0.57404E+00   -0.11894E+00 36162   0.130E+01    0.569E+00
DAV:  15    -0.137630316244E+04    0.30994E-01   -0.50942E-01 40635   0.376E+00    0.571E+00
DAV:  16    -0.137602976655E+04    0.27340E+00   -0.16839E-01 39249   0.215E+00    0.507E+00
DAV:  17    -0.137573019377E+04    0.29957E+00   -0.16659E-01 41346   0.214E+00    0.409E+00
DAV:  18    -0.137549439970E+04    0.23579E+00   -0.15635E-01 38916   0.234E+00    0.333E+00
DAV:  19    -0.137530542365E+04    0.18898E+00   -0.17148E-01 38862   0.242E+00    0.279E+00
DAV:  20    -0.137517968247E+04    0.12574E+00   -0.18894E-01 38052   0.187E+00    0.235E+00
DAV:  21    -0.137513287396E+04    0.46809E-01   -0.59563E-02 36117   0.129E+00    0.210E+00
DAV:  22    -0.137512830908E+04    0.45649E-02   -0.24556E-02 38682   0.742E-01    0.200E+00
DAV:  23    -0.137507302412E+04    0.55285E-01   -0.26409E-02 35334   0.169E+00    0.182E+00
DAV:  24    -0.137500452790E+04    0.68496E-01   -0.72211E-02 37458   0.166E+00    0.143E+00
DAV:  25    -0.137496073982E+04    0.43788E-01   -0.10207E-01 37341   0.261E+00    0.948E-01
DAV:  26    -0.137495090336E+04    0.98365E-02   -0.39677E-02 40176   0.116E+00    0.759E-01
DAV:  27    -0.137494672681E+04    0.41765E-02   -0.14414E-02 40689   0.126E+00    0.680E-01
DAV:  28    -0.137494509845E+04    0.16284E-02   -0.15689E-02 36189   0.154E+00    0.633E-01
DAV:  29    -0.137493910608E+04    0.59924E-02   -0.82628E-03 39807   0.126E+00    0.492E-01
DAV:  30    -0.137493908433E+04    0.21741E-04   -0.76482E-03 37539   0.962E-01    0.433E-01
DAV:  31    -0.137493752989E+04    0.15544E-02   -0.74353E-03 41229   0.132E+00    0.340E-01
DAV:  32    -0.137493772917E+04   -0.19928E-03   -0.90954E-03 38007   0.554E-01    0.277E-01
DAV:  33    -0.137493847888E+04   -0.74971E-03   -0.75430E-03 38358   0.239E-01    0.286E-01
DAV:  34    -0.137493873844E+04   -0.25957E-03   -0.24432E-03 31923   0.127E-01    0.271E-01
DAV:  35    -0.137493880417E+04   -0.65724E-04   -0.61495E-04 33327   0.421E-02    0.269E-01
DAV:  36    -0.137493875863E+04    0.45535E-04   -0.25199E-05 18783   0.187E-01    0.262E-01
DAV:  37    -0.137493968227E+04   -0.92363E-03   -0.14015E-03 37602   0.117E+00    0.251E-01
DAV:  38    -0.137493823023E+04    0.14520E-02   -0.67514E-04 38565   0.576E-01    0.203E-01
DAV:  39    -0.137493815985E+04    0.70383E-04   -0.26065E-04 36648   0.310E-01    0.189E-01
DAV:  40    -0.137493814597E+04    0.13878E-04   -0.20425E-04 29556   0.733E-02    0.182E-01
DAV:  41    -0.137493811271E+04    0.33261E-04   -0.11924E-04 23670   0.434E-02    0.183E-01
DAV:  42    -0.137493816626E+04   -0.53545E-04   -0.16389E-05 17910   0.106E-01    0.183E-01
DAV:  43    -0.137493837975E+04   -0.21350E-03   -0.18477E-05 16299   0.170E-01    0.188E-01
DAV:  44    -0.137493826102E+04    0.11873E-03   -0.22655E-04 28287   0.753E-01    0.183E-01
DAV:  45    -0.137493815999E+04    0.10103E-03   -0.16106E-04 40581   0.171E-01    0.179E-01
DAV:  46    -0.137493809998E+04    0.60014E-04   -0.40981E-05 24183   0.121E-01    0.178E-01
DAV:  47    -0.137493840679E+04   -0.30681E-03   -0.53210E-05 22455   0.163E-01    0.186E-01
DAV:  48    -0.137493841573E+04   -0.89368E-05   -0.21341E-05 20115   0.117E-01
   1 F= -.13749384E+04 E0= -.13748034E+04  d E =-.270059E+00

Lu2Tl, as DFT relaxed it:
Pnma; a 6.682, b 4.874, c 9.674, α 90.0, β 90.0, γ 90.0
Lu 4c 0.661 0.250 0.058
Lu 4c 0.554 0.250 0.703
Tl 4c 0.204 0.250 0.122
Lu has 12 or 13 neighbours at 3.09–3.65 Å; Tl has 10 neighbours at 3.09–3.68 Å.

The relaxation of Lu2Tl on the coarser k-mesh, printed by the script:
step   energy/eV  volume/Å³  force/(eV/Å)  pressure/GPa  cycles
   1  -512.82885    313.361        0.0996         0.223      12
   2  -512.82024    319.668        0.0944        -1.024      16
   3  -512.84924    315.183        0.0161        -0.146      18
   4  -512.85023    315.072        0.0193        -0.086      13
   5  -512.85059    315.042         0.005        -0.091      15

VASP's OSZICAR for Lu2Tl, on the final 7×5×4 k-mesh:
       N       E                     dE             d eps       ncg     rms          rms(c)
DAV:   1    -0.512954536939E+03   -0.51295E+03   -0.68537E+00 12912   0.153E+01    0.279E+00
DAV:   2    -0.512820375071E+03    0.13416E+00   -0.13283E+00 14136   0.860E+00    0.577E-01
DAV:   3    -0.512853055249E+03   -0.32680E-01   -0.28647E-01 15360   0.205E+00    0.554E-01
DAV:   4    -0.512860902889E+03   -0.78476E-02   -0.42029E-02 19864   0.796E-01    0.513E-01
DAV:   5    -0.512869208067E+03   -0.83052E-02   -0.78095E-03 17224   0.507E-01    0.301E-01
DAV:   6    -0.512875951264E+03   -0.67432E-02   -0.50938E-03 15144   0.414E-01    0.137E-01
DAV:   7    -0.512875761165E+03    0.19010E-03   -0.11201E-03 19312   0.220E-01    0.691E-02
DAV:   8    -0.512875657152E+03    0.10401E-03   -0.31141E-04 14600   0.842E-02    0.372E-02
DAV:   9    -0.512875650839E+03    0.63131E-05   -0.13669E-04 12280   0.737E-02    0.249E-02
DAV:  10    -0.512875640955E+03    0.98836E-05   -0.30381E-05 12512   0.637E-02    0.115E-02
DAV:  11    -0.512875721424E+03   -0.80469E-04   -0.29141E-05  8864   0.344E-02    0.695E-03
DAV:  12    -0.512875699330E+03    0.22094E-04   -0.77225E-06  8496   0.159E-02    0.451E-03
DAV:  13    -0.512875696527E+03    0.28028E-05   -0.21513E-06  6608   0.107E-02
   1 F= -.51287570E+03 E0= -.51285002E+03  d E =-.513630E-01

Lu5Tl3, as DFT relaxed it:
P63/mcm; a 8.753, b 8.753, c 6.409, α 90.0, β 90.0, γ 120.0
Lu 4d 0.333 0.667 0.500
Lu 6g 0.000 0.765 0.250
Tl 6g 0.000 0.401 0.250
Lu has 14 or 15 neighbours at 3.06–3.81 Å; Tl has 9 neighbours at 3.06–3.52 Å.

The relaxation of Lu5Tl3 on the coarser k-mesh, printed by the script:
step   energy/eV  volume/Å³  force/(eV/Å)  pressure/GPa  cycles
   1  -694.94818     424.98        0.2724         0.081      13
   2  -694.91748    416.534        0.2638         1.398      22
   3  -694.99859    425.066        0.0743        -0.119      18
   4  -695.00005    425.305        0.0441        -0.052      15
   5  -695.00172    425.247        0.0072        -0.108      15

VASP's OSZICAR for Lu5Tl3, on the final 5×5×5 k-mesh:
       N       E                     dE             d eps       ncg     rms          rms(c)
DAV:   1    -0.695045884490E+03   -0.69505E+03   -0.67530E+00  7120   0.131E+01    0.233E+00
DAV:   2    -0.694962655220E+03    0.83229E-01   -0.11751E+00  8288   0.715E+00    0.621E-01
DAV:   3    -0.694994485840E+03   -0.31831E-01   -0.21314E-01 10112   0.138E+00    0.688E-01
DAV:   4    -0.694999747677E+03   -0.52618E-02   -0.19889E-02 10872   0.527E-01    0.631E-01
DAV:   5    -0.695012323037E+03   -0.12575E-01   -0.89526E-03  8096   0.437E-01    0.239E-01
DAV:   6    -0.695014818459E+03   -0.24954E-02   -0.37917E-03  7712   0.370E-01    0.128E-01
DAV:   7    -0.695014802141E+03    0.16318E-04   -0.90345E-04  8848   0.130E-01    0.811E-02
DAV:   8    -0.695014684086E+03    0.11805E-03   -0.17334E-04  8760   0.455E-02    0.547E-02
DAV:   9    -0.695014508357E+03    0.17573E-03   -0.91435E-05  7880   0.493E-02    0.372E-03
DAV:  10    -0.695014555743E+03   -0.47385E-04   -0.25012E-05  5752   0.218E-02    0.338E-03
DAV:  11    -0.695014544911E+03    0.10832E-04   -0.33333E-06  3520   0.122E-02    0.146E-03
DAV:  12    -0.695014545629E+03   -0.71812E-06   -0.14425E-06  3384   0.102E-02
   1 F= -.69501455E+03 E0= -.69497905E+03  d E =-.709960E-01

The lowest states of the two searches for Lu3Tl, in the potential:
group  atoms  Å³/atom  meV/atom
P21/m      8    26.82       0.0
P21/m      8    26.82       0.0
Pmma      16    26.75       0.2
Pm        32    26.81       1.7
Pbam      32    26.85       3.8
Pm        32    26.83       4.2
Pm        24    26.81       4.3
Pnma      16    26.83       6.1
Cmcm       8    27.48       9.2
P-1       12    26.88      12.8
C2/m      16    27.08      12.9
Cm        32    26.91      16.6

The lowest of them:
P21/m; a 6.526, b 5.073, c 6.673, α 90.0, β 103.8, γ 90.0
Lu 2e 0.607 0.250 0.405
Lu 2e 0.869 0.750 0.256
Lu 2e 0.334 0.750 0.077
Tl 2e 0.875 0.750 0.735
Lu has 10 to 13 neighbours at 3.03–3.65 Å; Tl has 10 neighbours at 3.03–3.54 Å.

The lowest states of the two searches for Lu4Tl, in the potential:
group  atoms  Å³/atom  meV/atom
C2/m      10    27.59       0.0
C2/m      10    27.59       0.0
Pnnm      20    27.36       9.4
P21/m     20    27.31      10.3
P21/m     20    27.32      10.8
Cmcm      10    27.32      11.8
Cmcm      10    27.32      11.8
Cm        30    27.48      11.8
Cm        15    27.58      13.1
Pnma      20    27.34      13.3
Pnma      20    27.34      13.3
Cm        15    27.68      14.2

The lowest of them:
C2/m; a 12.416, b 3.545, c 13.407, α 90.0, β 110.8, γ 90.0
Lu 4i 0.295 0.500 0.918
Lu 4i 0.879 0.500 0.524
Lu 4i 0.990 0.500 0.123
Lu 4i 0.889 0.000 0.302
Tl 4i 0.330 0.500 0.695
Lu has 12 or 13 neighbours at 3.13–3.55 Å; Tl has 9 neighbours at 3.13–3.48 Å.

The lowest states of the two searches for Lu5Tl, in the potential:
group  atoms  Å³/atom  meV/atom
C2/m      12    27.81       0.0
P-6       18    27.62       0.1
Pmma      12    27.90       3.9
Pmma      12    27.90       3.9
Cm        18    27.66       6.8
P-1       24    27.60       8.4
Pm        24    27.82       8.5
Pm        24    27.82       8.5
Cm        18    27.71       8.9
P21/m     12    27.74       9.6
P-1       12    27.61      12.6
P21/m     12    27.29      13.0

The lowest of them:
C2/m; a 12.446, b 3.540, c 15.420, α 90.0, β 100.8, γ 90.0
Lu 4i 0.704 0.000 0.809
Lu 4i 0.635 0.500 0.986
Lu 4i 0.948 0.500 0.847
Lu 4i 0.998 0.000 0.337
Lu 4i 0.634 0.000 0.520
Tl 4i 0.717 0.000 0.338
Lu has 12 or 13 neighbours at 3.13–3.54 Å; Tl has 9 neighbours at 3.13–3.50 Å.

The lowest states of the two searches for Lu7Tl, in the potential:
group  atoms  Å³/atom  meV/atom
Cmcm      16    28.07       0.0
Cmcm      16    28.07       0.0
Cm        32    28.00       9.6
Cm        32    28.01      11.1
P-1       32    27.95      11.5
Cm        32    28.04      13.0
Cm        32    28.04      13.0
Pm        32    28.01      15.3
Pm        32    28.06      18.3
Cm        24    28.04      18.8
C2/m      16    27.86      19.1
Amm2       8    28.04      19.5

The lowest of them:
Cmcm; a 3.520, b 12.418, c 20.550, α 90.0, β 90.0, γ 90.0
Lu 8f 0.500 0.016 0.615
Lu 8f 0.500 0.249 0.140
Lu 8f 0.500 0.363 0.510
Lu 4c 0.500 0.418 0.750
Tl 4c 0.500 0.140 0.750
Lu has 12 or 13 neighbours at 3.18–3.53 Å; Tl has 9 neighbours at 3.18–3.45 Å.

The lowest states of the two searches for Lu9Tl, in the potential:
group  atoms  Å³/atom  meV/atom
C2/m      20    28.27       0.0
P-1       20    28.15       9.9
C2/m      20    28.21       9.9
C2/m      20    28.26      11.1
Cm        20    28.14      12.0
P-1       20    28.09      12.1
C2/m      20    28.17      13.1
Cm        20    28.29      13.6
Cm        20    28.16      13.9
Cm        20    28.15      14.0
P-1       20    28.36      14.2
Cm        20    28.15      14.4

The lowest of them:
C2/m; a 12.478, b 3.517, c 26.040, α 90.0, β 98.4, γ 90.0
Lu 4i 0.990 0.500 0.906
Lu 4i 0.362 0.500 0.991
Lu 4i 0.215 0.000 0.888
Lu 4i 0.344 0.500 0.803
Lu 4i 0.194 0.000 0.704
Lu 4i 0.066 0.500 0.786
Lu 4i 0.923 0.000 0.683
Lu 4i 0.065 0.500 0.596
Lu 4i 0.874 0.000 0.512
Tl 4i 0.284 0.000 0.595
Lu has 12 or 13 neighbours at 3.13–3.54 Å; Tl has 9 neighbours at 3.13–3.50 Å.

The lowest states of the two searches for Lu5Tl2, in the potential:
group  atoms  Å³/atom  meV/atom
Pnma      28    26.41       0.0
Pnma      28    26.41       0.0
P21/m     28    26.39       3.9
C2/m      14    26.37       4.4
Cm        14    26.37       4.4
Pm        28    26.46      14.7
Pm        28    26.51      17.2
Pm        28    26.56      18.7
C2/m      14    26.75      21.1
Pm        28    26.72      22.6
Pnma      28    26.54      23.1
P2/m      28    26.65      23.5

The lowest of them:
Pnma; a 6.624, b 5.116, c 21.822, α 90.0, β 90.0, γ 90.0
Lu 4c 0.326 0.750 0.393
Lu 4c 0.117 0.250 0.470
Lu 4c 0.103 0.750 0.678
Lu 4c 0.390 0.750 0.546
Lu 4c 0.618 0.750 0.260
Tl 4c 0.842 0.750 0.390
Tl 4c 0.626 0.750 0.684
Lu has 10 to 13 neighbours at 2.98–3.60 Å; Tl has 8 or 10 neighbours at 2.98–3.49 Å.

The lowest states of the two searches for Lu2Tl, in the potential:
group    atoms  Å³/atom  meV/atom
Pnma        12    26.11       0.0
Pnma        12    26.11       0.0
P63/mmc      6    25.75      11.6
P63/mmc      6    25.75      11.6
Pm          24    26.22      19.5
I4/mmm       6    26.84      32.8
I4/mmm       6    26.84      32.8
Pm          24    26.09      33.0
Pm          24    26.09      33.0
Pm          24    26.45      34.8
Pnma        24    26.59      35.1
P-62c       18    26.48      36.3

The lowest of them:
Pnma; a 6.630, b 4.889, c 9.668, α 90.0, β 90.0, γ 90.0
Lu 4c 0.166 0.250 0.559
Lu 4c 0.051 0.250 0.208
Tl 4c 0.703 0.250 0.619
Lu has 13 neighbours at 3.09–3.64 Å; Tl has 10 neighbours at 3.09–3.61 Å.

The lowest states of the two searches for Lu17Tl, in the potential:
group  atoms  Å³/atom  meV/atom
C2/m      36    28.52       0.0
Cm        18    28.47       0.1
Cm        18    28.47       0.1
C2/m      36    28.53       0.5
Cm        36    28.47       0.7
P-1       36    28.41       0.9
P-1       36    28.41       0.9
C2/m      36    28.53       1.1
Cm        36    28.48       2.1
P-1       36    28.43       2.3
Pm        36    28.48       2.4
P-1       36    28.43       3.5

The lowest of them:
C2/m; a 47.183, b 3.496, c 12.449, α 90.0, β 90.8, γ 90.0
Lu 4i 0.018 0.000 0.848
Lu 4i 0.477 0.000 0.664
Lu 4i 0.032 0.000 0.570
Lu 4i 0.076 0.500 0.727
Lu 4i 0.087 0.500 0.455
Lu 4i 0.133 0.000 0.612
Lu 4i 0.357 0.500 0.658
Lu 4i 0.311 0.000 0.502
Lu 4i 0.423 0.500 0.778
Lu 4i 0.198 0.000 0.729
Lu 4i 0.245 0.000 0.384
Lu 4i 0.301 0.000 0.771
Lu 4i 0.086 0.000 0.954
Lu 4i 0.133 0.500 0.111
Lu 4i 0.358 0.000 0.157
Lu 4i 0.311 0.500 0.002
Lu 4i 0.245 0.500 0.884
Tl 4i 0.035 0.500 0.067
Lu has 12 neighbours at 3.24–3.59 Å; Tl has 9 neighbours at 3.24–3.40 Å.
